# Phonons of S8 in DFT: Na3Hg2HN6O19

Calculated with VASP (r²SCAN+rVV10) and phonopy.

## The displacements

| Run | Atom | Displacement (Å) | Energy above the undisplaced cell (meV) | Restoring force over displacement (eV/Å²) | Electronic steps |
| --- | --- | --- | --- | --- | --- |
| 1 | H 1 | 0.0200 0.0000 0.0000 | 5.50 | 27.740 | 10 |
| 2 | H 1 | 0.0003 0.0200 0.0000 | 0.88 | 3.984 | 10 |
| 3 | H 1 | 0.0006 0.0002 0.0200 | 3.67 | 18.524 | 10 |
| 4 | H 2 | 0.0200 0.0000 0.0000 | 4.15 | 20.599 | 10 |
| 5 | H 2 | 0.0003 0.0200 0.0000 | 1.39 | 6.873 | 10 |
| 6 | H 2 | 0.0006 0.0002 0.0200 | 2.46 | 12.155 | 10 |
| 7 | N 3 | 0.0200 0.0000 0.0000 | 11.77 | 58.247 | 10 |
| 8 | N 3 | 0.0003 0.0200 0.0000 | 11.97 | 60.639 | 10 |
| 9 | N 3 | 0.0006 0.0002 0.0200 | 11.26 | 56.588 | 10 |
| 10 | N 4 | 0.0200 0.0000 0.0000 | 11.98 | 61.185 | 10 |
| 11 | N 4 | 0.0003 0.0200 0.0000 | 7.93 | 39.153 | 10 |
| 12 | N 4 | 0.0006 0.0002 0.0200 | 14.42 | 72.400 | 10 |
| 13 | N 5 | 0.0200 0.0000 0.0000 | 8.99 | 45.087 | 10 |
| 14 | N 5 | 0.0003 0.0200 0.0000 | 12.24 | 60.510 | 10 |
| 15 | N 5 | 0.0006 0.0002 0.0200 | 13.45 | 66.656 | 10 |
| 16 | N 6 | 0.0200 0.0000 0.0000 | 11.10 | 54.599 | 10 |
| 17 | N 6 | 0.0003 0.0200 0.0000 | 7.91 | 39.157 | 10 |
| 18 | N 6 | 0.0006 0.0002 0.0200 | 15.58 | 77.571 | 10 |
| 19 | N 7 | 0.0200 0.0000 0.0000 | 11.60 | 58.325 | 10 |
| 20 | N 7 | 0.0003 0.0200 0.0000 | 13.29 | 66.369 | 10 |
| 21 | N 7 | 0.0006 0.0002 0.0200 | 10.16 | 50.857 | 10 |
| 22 | N 8 | 0.0200 0.0000 0.0000 | 11.30 | 56.887 | 10 |
| 23 | N 8 | 0.0003 0.0200 0.0000 | 12.06 | 60.969 | 10 |
| 24 | N 8 | 0.0006 0.0002 0.0200 | 11.36 | 56.618 | 10 |
| 25 | N 9 | 0.0200 0.0000 0.0000 | 5.82 | 28.917 | 10 |
| 26 | N 9 | 0.0003 0.0200 0.0000 | 15.58 | 78.262 | 10 |
| 27 | N 9 | 0.0006 0.0002 0.0200 | 12.82 | 63.589 | 10 |
| 28 | N 10 | 0.0200 0.0000 0.0000 | 5.61 | 28.108 | 10 |
| 29 | N 10 | 0.0003 0.0200 0.0000 | 12.24 | 61.865 | 10 |
| 30 | N 10 | 0.0006 0.0002 0.0200 | 16.87 | 85.628 | 10 |
| 31 | N 11 | 0.0200 0.0000 0.0000 | 11.51 | 56.865 | 10 |
| 32 | N 11 | 0.0003 0.0200 0.0000 | 13.07 | 65.248 | 10 |
| 33 | N 11 | 0.0006 0.0002 0.0200 | 10.22 | 50.957 | 10 |
| 34 | N 12 | 0.0200 0.0000 0.0000 | 15.17 | 75.342 | 10 |
| 35 | N 12 | 0.0003 0.0200 0.0000 | 8.49 | 42.284 | 10 |
| 36 | N 12 | 0.0006 0.0002 0.0200 | 10.44 | 52.238 | 10 |
| 37 | N 13 | 0.0200 0.0000 0.0000 | 8.20 | 40.956 | 10 |
| 38 | N 13 | 0.0003 0.0200 0.0000 | 13.07 | 64.520 | 10 |
| 39 | N 13 | 0.0006 0.0002 0.0200 | 14.32 | 70.789 | 10 |
| 40 | N 14 | 0.0200 0.0000 0.0000 | 15.51 | 78.837 | 10 |
| 41 | N 14 | 0.0003 0.0200 0.0000 | 8.20 | 40.772 | 10 |
| 42 | N 14 | 0.0006 0.0002 0.0200 | 10.86 | 53.938 | 10 |
| 43 | O 15 | 0.0200 0.0000 0.0000 | 2.56 | 12.854 | 10 |
| 44 | O 15 | 0.0003 0.0200 0.0000 | 7.20 | 35.080 | 10 |
| 45 | O 15 | 0.0006 0.0002 0.0200 | 4.40 | 21.821 | 10 |
| 46 | O 16 | 0.0200 0.0000 0.0000 | 0.99 | 4.836 | 10 |
| 47 | O 16 | 0.0003 0.0200 0.0000 | 4.01 | 19.949 | 10 |
| 48 | O 16 | 0.0006 0.0002 0.0200 | 8.30 | 42.507 | 10 |
| 49 | O 17 | 0.0200 0.0000 0.0000 | 3.60 | 17.976 | 10 |
| 50 | O 17 | 0.0003 0.0200 0.0000 | 7.56 | 37.029 | 10 |
| 51 | O 17 | 0.0006 0.0002 0.0200 | 2.21 | 10.952 | 10 |
| 52 | O 18 | 0.0200 0.0000 0.0000 | 1.38 | 6.516 | 10 |
| 53 | O 18 | 0.0003 0.0200 0.0000 | 6.73 | 32.443 | 10 |
| 54 | O 18 | 0.0006 0.0002 0.0200 | 6.55 | 34.844 | 10 |
| 55 | O 19 | 0.0200 0.0000 0.0000 | 10.40 | 53.523 | 10 |
| 56 | O 19 | 0.0003 0.0200 0.0000 | 2.49 | 12.766 | 10 |
| 57 | O 19 | 0.0006 0.0002 0.0200 | 2.07 | 10.293 | 10 |
| 58 | O 20 | 0.0200 0.0000 0.0000 | 3.39 | 17.855 | 10 |
| 59 | O 20 | 0.0003 0.0200 0.0000 | 4.34 | 23.039 | 10 |
| 60 | O 20 | 0.0006 0.0002 0.0200 | 6.82 | 35.252 | 10 |
| 61 | O 21 | 0.0200 0.0000 0.0000 | 6.54 | 34.041 | 10 |
| 62 | O 21 | 0.0003 0.0200 0.0000 | 2.71 | 13.227 | 10 |
| 63 | O 21 | 0.0006 0.0002 0.0200 | 4.95 | 26.294 | 10 |
| 64 | O 22 | 0.0200 0.0000 0.0000 | 4.05 | 20.333 | 10 |
| 65 | O 22 | 0.0003 0.0200 0.0000 | 3.78 | 18.822 | 10 |
| 66 | O 22 | 0.0006 0.0002 0.0200 | 5.51 | 28.304 | 10 |
| 67 | O 23 | 0.0200 0.0000 0.0000 | 4.88 | 24.438 | 10 |
| 68 | O 23 | 0.0003 0.0200 0.0000 | 1.64 | 8.807 | 10 |
| 69 | O 23 | 0.0006 0.0002 0.0200 | 8.92 | 44.508 | 10 |
| 70 | O 24 | 0.0200 0.0000 0.0000 | 5.67 | 28.315 | 10 |
| 71 | O 24 | 0.0003 0.0200 0.0000 | 5.53 | 27.811 | 10 |
| 72 | O 24 | 0.0006 0.0002 0.0200 | 2.24 | 11.585 | 10 |
| 73 | O 25 | 0.0200 0.0000 0.0000 | 7.24 | 36.789 | 10 |
| 74 | O 25 | 0.0003 0.0200 0.0000 | 3.33 | 17.053 | 10 |
| 75 | O 25 | 0.0006 0.0002 0.0200 | 2.97 | 14.421 | 10 |
| 76 | O 26 | 0.0200 0.0000 0.0000 | 1.71 | 8.561 | 10 |
| 77 | O 26 | 0.0003 0.0200 0.0000 | 4.37 | 23.297 | 10 |
| 78 | O 26 | 0.0006 0.0002 0.0200 | 6.10 | 30.782 | 10 |
| 79 | O 27 | 0.0200 0.0000 0.0000 | 3.46 | 17.199 | 10 |
| 80 | O 27 | 0.0003 0.0200 0.0000 | 8.98 | 45.199 | 10 |
| 81 | O 27 | 0.0006 0.0002 0.0200 | 2.53 | 12.337 | 10 |
| 82 | O 28 | 0.0200 0.0000 0.0000 | 3.80 | 19.134 | 10 |
| 83 | O 28 | 0.0003 0.0200 0.0000 | 2.00 | 10.171 | 10 |
| 84 | O 28 | 0.0006 0.0002 0.0200 | 8.69 | 44.248 | 10 |
| 85 | O 29 | 0.0200 0.0000 0.0000 | 5.72 | 28.977 | 10 |
| 86 | O 29 | 0.0003 0.0200 0.0000 | 2.63 | 13.580 | 10 |
| 87 | O 29 | 0.0006 0.0002 0.0200 | 6.20 | 30.206 | 10 |
| 88 | O 30 | 0.0200 0.0000 0.0000 | 7.16 | 35.317 | 10 |
| 89 | O 30 | 0.0003 0.0200 0.0000 | 3.50 | 17.591 | 10 |
| 90 | O 30 | 0.0006 0.0002 0.0200 | 2.87 | 14.093 | 10 |
| 91 | O 31 | 0.0200 0.0000 0.0000 | 1.04 | 5.767 | 10 |
| 92 | O 31 | 0.0003 0.0200 0.0000 | 3.15 | 15.520 | 10 |
| 93 | O 31 | 0.0006 0.0002 0.0200 | 11.76 | 54.577 | 10 |
| 94 | O 32 | 0.0200 0.0000 0.0000 | 1.45 | 7.570 | 10 |
| 95 | O 32 | 0.0003 0.0200 0.0000 | 8.05 | 40.882 | 10 |
| 96 | O 32 | 0.0006 0.0002 0.0200 | 6.44 | 32.150 | 10 |
| 97 | O 33 | 0.0200 0.0000 0.0000 | 7.53 | 37.187 | 10 |
| 98 | O 33 | 0.0003 0.0200 0.0000 | 2.80 | 13.819 | 10 |
| 99 | O 33 | 0.0006 0.0002 0.0200 | 4.93 | 24.252 | 10 |
| 100 | O 34 | 0.0200 0.0000 0.0000 | 7.56 | 38.055 | 10 |
| 101 | O 34 | 0.0003 0.0200 0.0000 | 2.58 | 12.672 | 10 |
| 102 | O 34 | 0.0006 0.0002 0.0200 | 5.66 | 28.257 | 10 |
| 103 | O 35 | 0.0200 0.0000 0.0000 | 9.81 | 47.419 | 10 |
| 104 | O 35 | 0.0003 0.0200 0.0000 | 2.47 | 12.494 | 10 |
| 105 | O 35 | 0.0006 0.0002 0.0200 | 2.13 | 9.978 | 10 |
| 106 | O 36 | 0.0200 0.0000 0.0000 | 1.63 | 8.267 | 10 |
| 107 | O 36 | 0.0003 0.0200 0.0000 | 3.81 | 19.775 | 10 |
| 108 | O 36 | 0.0006 0.0002 0.0200 | 8.84 | 43.382 | 10 |
| 109 | O 37 | 0.0200 0.0000 0.0000 | 5.51 | 26.918 | 10 |
| 110 | O 37 | 0.0003 0.0200 0.0000 | 2.78 | 14.042 | 10 |
| 111 | O 37 | 0.0006 0.0002 0.0200 | 6.73 | 34.001 | 10 |
| 112 | O 38 | 0.0200 0.0000 0.0000 | 3.40 | 16.206 | 10 |
| 113 | O 38 | 0.0003 0.0200 0.0000 | 7.65 | 39.036 | 10 |
| 114 | O 38 | 0.0006 0.0002 0.0200 | 2.38 | 10.950 | 10 |
| 115 | O 39 | 0.0200 0.0000 0.0000 | 7.44 | 37.399 | 10 |
| 116 | O 39 | 0.0003 0.0200 0.0000 | 2.61 | 13.116 | 10 |
| 117 | O 39 | 0.0006 0.0002 0.0200 | 5.69 | 28.656 | 10 |
| 118 | O 40 | 0.0200 0.0000 0.0000 | 2.83 | 13.636 | 10 |
| 119 | O 40 | 0.0003 0.0200 0.0000 | 8.45 | 41.903 | 10 |
| 120 | O 40 | 0.0006 0.0002 0.0200 | 3.27 | 15.656 | 10 |
| 121 | O 41 | 0.0200 0.0000 0.0000 | 1.12 | 5.561 | 10 |
| 122 | O 41 | 0.0003 0.0200 0.0000 | 8.61 | 42.651 | 10 |
| 123 | O 41 | 0.0006 0.0002 0.0200 | 3.47 | 16.916 | 10 |
| 124 | O 42 | 0.0200 0.0000 0.0000 | 6.14 | 31.170 | 10 |
| 125 | O 42 | 0.0003 0.0200 0.0000 | 5.13 | 25.711 | 10 |
| 126 | O 42 | 0.0006 0.0002 0.0200 | 2.33 | 11.661 | 10 |
| 127 | O 43 | 0.0200 0.0000 0.0000 | 1.36 | 6.688 | 10 |
| 128 | O 43 | 0.0003 0.0200 0.0000 | 7.07 | 36.902 | 10 |
| 129 | O 43 | 0.0006 0.0002 0.0200 | 4.34 | 22.426 | 10 |
| 130 | O 44 | 0.0200 0.0000 0.0000 | 2.58 | 12.781 | 10 |
| 131 | O 44 | 0.0003 0.0200 0.0000 | 8.21 | 42.245 | 10 |
| 132 | O 44 | 0.0006 0.0002 0.0200 | 3.58 | 17.780 | 10 |
| 133 | O 45 | 0.0200 0.0000 0.0000 | 2.53 | 11.902 | 10 |
| 134 | O 45 | 0.0003 0.0200 0.0000 | 9.46 | 46.781 | 10 |
| 135 | O 45 | 0.0006 0.0002 0.0200 | 3.14 | 15.497 | 10 |
| 136 | O 46 | 0.0200 0.0000 0.0000 | 3.63 | 18.249 | 10 |
| 137 | O 46 | 0.0003 0.0200 0.0000 | 4.08 | 20.142 | 10 |
| 138 | O 46 | 0.0006 0.0002 0.0200 | 5.31 | 26.300 | 10 |
| 139 | O 47 | 0.0200 0.0000 0.0000 | 6.82 | 33.711 | 10 |
| 140 | O 47 | 0.0003 0.0200 0.0000 | 2.54 | 12.841 | 10 |
| 141 | O 47 | 0.0006 0.0002 0.0200 | 5.34 | 26.277 | 10 |
| 142 | O 48 | 0.0200 0.0000 0.0000 | 5.86 | 29.357 | 10 |
| 143 | O 48 | 0.0003 0.0200 0.0000 | 2.90 | 14.341 | 10 |
| 144 | O 48 | 0.0006 0.0002 0.0200 | 4.41 | 21.969 | 10 |
| 145 | O 49 | 0.0200 0.0000 0.0000 | 3.64 | 18.867 | 10 |
| 146 | O 49 | 0.0003 0.0200 0.0000 | 2.01 | 10.038 | 10 |
| 147 | O 49 | 0.0006 0.0002 0.0200 | 8.97 | 44.747 | 10 |
| 148 | O 50 | 0.0200 0.0000 0.0000 | 2.56 | 12.376 | 10 |
| 149 | O 50 | 0.0003 0.0200 0.0000 | 7.15 | 34.158 | 10 |
| 150 | O 50 | 0.0006 0.0002 0.0200 | 4.19 | 20.915 | 10 |
| 151 | O 51 | 0.0200 0.0000 0.0000 | 3.90 | 19.315 | 10 |
| 152 | O 51 | 0.0003 0.0200 0.0000 | 3.28 | 15.729 | 10 |
| 153 | O 51 | 0.0006 0.0002 0.0200 | 8.70 | 44.281 | 10 |
| 154 | O 52 | 0.0200 0.0000 0.0000 | 3.62 | 17.128 | 10 |
| 155 | O 52 | 0.0003 0.0200 0.0000 | 2.17 | 10.867 | 10 |
| 156 | O 52 | 0.0006 0.0002 0.0200 | 7.76 | 38.629 | 10 |
| 157 | Na 53 | 0.0200 0.0000 0.0000 | 0.79 | 3.229 | 10 |
| 158 | Na 53 | 0.0003 0.0200 0.0000 | 0.96 | 4.447 | 10 |
| 159 | Na 53 | 0.0006 0.0002 0.0200 | 0.37 | 1.618 | 10 |
| 160 | Na 54 | 0.0200 0.0000 0.0000 | 0.85 | 4.186 | 10 |
| 161 | Na 54 | 0.0003 0.0200 0.0000 | 0.65 | 2.932 | 10 |
| 162 | Na 54 | 0.0006 0.0002 0.0200 | 0.67 | 3.069 | 10 |
| 163 | Na 55 | 0.0200 0.0000 0.0000 | 0.61 | 3.137 | 10 |
| 164 | Na 55 | 0.0003 0.0200 0.0000 | 0.52 | 2.755 | 10 |
| 165 | Na 55 | 0.0006 0.0002 0.0200 | 0.57 | 1.374 | 10 |
| 166 | Na 56 | 0.0200 0.0000 0.0000 | 0.46 | 2.487 | 10 |
| 167 | Na 56 | 0.0003 0.0200 0.0000 | 0.93 | 4.399 | 10 |
| 168 | Na 56 | 0.0006 0.0002 0.0200 | 0.64 | 3.228 | 10 |
| 169 | Na 57 | 0.0200 0.0000 0.0000 | 0.76 | 2.934 | 10 |
| 170 | Na 57 | 0.0003 0.0200 0.0000 | 0.65 | 2.949 | 10 |
| 171 | Na 57 | 0.0006 0.0002 0.0200 | 0.82 | 3.939 | 10 |
| 172 | Na 58 | 0.0200 0.0000 0.0000 | 0.66 | 2.887 | 10 |
| 173 | Na 58 | 0.0003 0.0200 0.0000 | 0.50 | 2.903 | 10 |
| 174 | Na 58 | 0.0006 0.0002 0.0200 | 0.76 | 3.512 | 10 |
| 175 | Hg 59 | 0.0200 0.0000 0.0000 | 2.14 | 10.846 | 10 |
| 176 | Hg 59 | 0.0003 0.0200 0.0000 | 0.67 | 3.508 | 10 |
| 177 | Hg 59 | 0.0006 0.0002 0.0200 | 1.94 | 9.915 | 10 |
| 178 | Hg 60 | 0.0200 0.0000 0.0000 | 0.73 | 3.712 | 10 |
| 179 | Hg 60 | 0.0003 0.0200 0.0000 | 3.41 | 17.349 | 10 |
| 180 | Hg 60 | 0.0006 0.0002 0.0200 | 1.27 | 6.408 | 10 |
| 181 | Hg 61 | 0.0200 0.0000 0.0000 | 1.25 | 6.477 | 10 |
| 182 | Hg 61 | 0.0003 0.0200 0.0000 | 0.74 | 3.968 | 10 |
| 183 | Hg 61 | 0.0006 0.0002 0.0200 | 2.42 | 12.096 | 10 |
| 184 | Hg 62 | 0.0200 0.0000 0.0000 | 0.70 | 3.672 | 10 |
| 185 | Hg 62 | 0.0003 0.0200 0.0000 | 2.82 | 14.103 | 10 |
| 186 | Hg 62 | 0.0006 0.0002 0.0200 | 2.81 | 13.738 | 10 |
| 187 | H 1 | −0.0200 −0.0000 −0.0000 | 6.03 | 29.889 | 10 |
| 188 | H 1 | −0.0003 −0.0200 −0.0000 | 0.80 | 4.406 | 10 |
| 189 | H 1 | −0.0006 −0.0002 −0.0200 | 3.87 | 19.149 | 10 |
| 190 | H 2 | −0.0200 −0.0000 −0.0000 | 4.52 | 22.752 | 10 |
| 191 | H 2 | −0.0003 −0.0200 −0.0000 | 1.28 | 6.465 | 10 |
| 192 | H 2 | −0.0006 −0.0002 −0.0200 | 2.47 | 12.490 | 10 |
| 193 | N 3 | −0.0200 −0.0000 −0.0000 | 11.38 | 57.495 | 10 |
| 194 | N 3 | −0.0003 −0.0200 −0.0000 | 11.86 | 58.576 | 10 |
| 195 | N 3 | −0.0006 −0.0002 −0.0200 | 11.02 | 54.816 | 10 |
| 196 | N 4 | −0.0200 −0.0000 −0.0000 | 11.94 | 58.437 | 10 |
| 197 | N 4 | −0.0003 −0.0200 −0.0000 | 7.89 | 39.914 | 10 |
| 198 | N 4 | −0.0006 −0.0002 −0.0200 | 14.43 | 71.991 | 10 |
| 199 | N 5 | −0.0200 −0.0000 −0.0000 | 9.09 | 45.277 | 10 |
| 200 | N 5 | −0.0003 −0.0200 −0.0000 | 12.62 | 63.888 | 10 |
| 201 | N 5 | −0.0006 −0.0002 −0.0200 | 13.45 | 67.960 | 10 |
| 202 | N 6 | −0.0200 −0.0000 −0.0000 | 11.34 | 57.615 | 10 |
| 203 | N 6 | −0.0003 −0.0200 −0.0000 | 7.94 | 40.049 | 10 |
| 204 | N 6 | −0.0006 −0.0002 −0.0200 | 15.23 | 76.673 | 10 |
| 205 | N 7 | −0.0200 −0.0000 −0.0000 | 11.23 | 55.798 | 10 |
| 206 | N 7 | −0.0003 −0.0200 −0.0000 | 13.12 | 65.811 | 10 |
| 207 | N 7 | −0.0006 −0.0002 −0.0200 | 9.85 | 49.209 | 10 |
| 208 | N 8 | −0.0200 −0.0000 −0.0000 | 11.67 | 57.983 | 10 |
| 209 | N 8 | −0.0003 −0.0200 −0.0000 | 11.84 | 58.601 | 10 |
| 210 | N 8 | −0.0006 −0.0002 −0.0200 | 11.63 | 58.351 | 10 |
| 211 | N 9 | −0.0200 −0.0000 −0.0000 | 5.77 | 29.006 | 10 |
| 212 | N 9 | −0.0003 −0.0200 −0.0000 | 15.17 | 75.653 | 10 |
| 213 | N 9 | −0.0006 −0.0002 −0.0200 | 13.18 | 66.535 | 10 |
| 214 | N 10 | −0.0200 −0.0000 −0.0000 | 5.69 | 28.362 | 10 |
| 215 | N 10 | −0.0003 −0.0200 −0.0000 | 12.76 | 63.210 | 10 |
| 216 | N 10 | −0.0006 −0.0002 −0.0200 | 16.24 | 80.145 | 10 |
| 217 | N 11 | −0.0200 −0.0000 −0.0000 | 11.74 | 59.400 | 10 |
| 218 | N 11 | −0.0003 −0.0200 −0.0000 | 12.93 | 64.891 | 10 |
| 219 | N 11 | −0.0006 −0.0002 −0.0200 | 10.44 | 52.284 | 10 |
| 220 | N 12 | −0.0200 −0.0000 −0.0000 | 15.55 | 78.479 | 10 |
| 221 | N 12 | −0.0003 −0.0200 −0.0000 | 8.68 | 43.537 | 10 |
| 222 | N 12 | −0.0006 −0.0002 −0.0200 | 10.15 | 50.726 | 10 |
| 223 | N 13 | −0.0200 −0.0000 −0.0000 | 8.07 | 40.355 | 10 |
| 224 | N 13 | −0.0003 −0.0200 −0.0000 | 13.57 | 68.759 | 10 |
| 225 | N 13 | −0.0006 −0.0002 −0.0200 | 14.19 | 71.894 | 10 |
| 226 | N 14 | −0.0200 −0.0000 −0.0000 | 15.17 | 74.779 | 10 |
| 227 | N 14 | −0.0003 −0.0200 −0.0000 | 8.35 | 41.963 | 10 |
| 228 | N 14 | −0.0006 −0.0002 −0.0200 | 10.87 | 54.739 | 10 |
| 229 | O 15 | −0.0200 −0.0000 −0.0000 | 2.57 | 12.794 | 10 |
| 230 | O 15 | −0.0003 −0.0200 −0.0000 | 7.64 | 39.153 | 10 |
| 231 | O 15 | −0.0006 −0.0002 −0.0200 | 4.50 | 22.775 | 10 |
| 232 | O 16 | −0.0200 −0.0000 −0.0000 | 0.98 | 5.032 | 10 |
| 233 | O 16 | −0.0003 −0.0200 −0.0000 | 4.05 | 20.388 | 10 |
| 234 | O 16 | −0.0006 −0.0002 −0.0200 | 7.54 | 36.854 | 10 |
| 235 | O 17 | −0.0200 −0.0000 −0.0000 | 3.70 | 18.525 | 10 |
| 236 | O 17 | −0.0003 −0.0200 −0.0000 | 8.13 | 41.477 | 10 |
| 237 | O 17 | −0.0006 −0.0002 −0.0200 | 2.18 | 10.918 | 10 |
| 238 | O 18 | −0.0200 −0.0000 −0.0000 | 1.16 | 6.216 | 10 |
| 239 | O 18 | −0.0003 −0.0200 −0.0000 | 6.83 | 35.370 | 10 |
| 240 | O 18 | −0.0006 −0.0002 −0.0200 | 6.81 | 32.078 | 10 |
| 241 | O 19 | −0.0200 −0.0000 −0.0000 | 9.52 | 46.217 | 10 |
| 242 | O 19 | −0.0003 −0.0200 −0.0000 | 2.56 | 12.460 | 10 |
| 243 | O 19 | −0.0006 −0.0002 −0.0200 | 2.12 | 10.451 | 10 |
| 244 | O 20 | −0.0200 −0.0000 −0.0000 | 3.82 | 18.212 | 10 |
| 245 | O 20 | −0.0003 −0.0200 −0.0000 | 4.98 | 23.593 | 10 |
| 246 | O 20 | −0.0006 −0.0002 −0.0200 | 7.99 | 38.840 | 10 |
| 247 | O 21 | −0.0200 −0.0000 −0.0000 | 7.66 | 37.086 | 10 |
| 248 | O 21 | −0.0003 −0.0200 −0.0000 | 2.59 | 13.236 | 10 |
| 249 | O 21 | −0.0006 −0.0002 −0.0200 | 5.92 | 28.200 | 10 |
| 250 | O 22 | −0.0200 −0.0000 −0.0000 | 4.00 | 19.972 | 10 |
| 251 | O 22 | −0.0003 −0.0200 −0.0000 | 3.55 | 17.867 | 10 |
| 252 | O 22 | −0.0006 −0.0002 −0.0200 | 5.37 | 26.097 | 10 |
| 253 | O 23 | −0.0200 −0.0000 −0.0000 | 4.68 | 23.358 | 10 |
| 254 | O 23 | −0.0003 −0.0200 −0.0000 | 1.83 | 8.613 | 10 |
| 255 | O 23 | −0.0006 −0.0002 −0.0200 | 7.94 | 39.805 | 10 |
| 256 | O 24 | −0.0200 −0.0000 −0.0000 | 6.15 | 30.886 | 10 |
| 257 | O 24 | −0.0003 −0.0200 −0.0000 | 5.25 | 26.116 | 10 |
| 258 | O 24 | −0.0006 −0.0002 −0.0200 | 2.43 | 11.662 | 10 |
| 259 | O 25 | −0.0200 −0.0000 −0.0000 | 6.67 | 32.856 | 10 |
| 260 | O 25 | −0.0003 −0.0200 −0.0000 | 3.40 | 16.590 | 10 |
| 261 | O 25 | −0.0006 −0.0002 −0.0200 | 2.81 | 14.386 | 10 |
| 262 | O 26 | −0.0200 −0.0000 −0.0000 | 1.71 | 8.528 | 10 |
| 263 | O 26 | −0.0003 −0.0200 −0.0000 | 5.23 | 24.705 | 10 |
| 264 | O 26 | −0.0006 −0.0002 −0.0200 | 6.82 | 33.937 | 10 |
| 265 | O 27 | −0.0200 −0.0000 −0.0000 | 3.47 | 17.485 | 10 |
| 266 | O 27 | −0.0003 −0.0200 −0.0000 | 8.05 | 40.059 | 10 |
| 267 | O 27 | −0.0006 −0.0002 −0.0200 | 2.41 | 12.284 | 10 |
| 268 | O 28 | −0.0200 −0.0000 −0.0000 | 3.92 | 19.413 | 10 |
| 269 | O 28 | −0.0003 −0.0200 −0.0000 | 2.03 | 10.010 | 10 |
| 270 | O 28 | −0.0006 −0.0002 −0.0200 | 8.01 | 39.258 | 10 |
| 271 | O 29 | −0.0200 −0.0000 −0.0000 | 5.53 | 27.202 | 10 |
| 272 | O 29 | −0.0003 −0.0200 −0.0000 | 2.81 | 13.680 | 10 |
| 273 | O 29 | −0.0006 −0.0002 −0.0200 | 6.41 | 32.839 | 10 |
| 274 | O 30 | −0.0200 −0.0000 −0.0000 | 7.80 | 39.546 | 10 |
| 275 | O 30 | −0.0003 −0.0200 −0.0000 | 3.45 | 17.130 | 10 |
| 276 | O 30 | −0.0006 −0.0002 −0.0200 | 2.80 | 14.224 | 10 |
| 277 | O 31 | −0.0200 −0.0000 −0.0000 | 1.21 | 5.530 | 10 |
| 278 | O 31 | −0.0003 −0.0200 −0.0000 | 3.05 | 15.480 | 10 |
| 279 | O 31 | −0.0006 −0.0002 −0.0200 | 11.82 | 63.636 | 10 |
| 280 | O 32 | −0.0200 −0.0000 −0.0000 | 1.50 | 7.197 | 10 |
| 281 | O 32 | −0.0003 −0.0200 −0.0000 | 7.54 | 37.144 | 10 |
| 282 | O 32 | −0.0006 −0.0002 −0.0200 | 6.90 | 34.517 | 10 |
| 283 | O 33 | −0.0200 −0.0000 −0.0000 | 8.04 | 40.774 | 10 |
| 284 | O 33 | −0.0003 −0.0200 −0.0000 | 2.72 | 13.779 | 10 |
| 285 | O 33 | −0.0006 −0.0002 −0.0200 | 4.64 | 23.636 | 10 |
| 286 | O 34 | −0.0200 −0.0000 −0.0000 | 7.01 | 34.840 | 10 |
| 287 | O 34 | −0.0003 −0.0200 −0.0000 | 2.48 | 12.682 | 10 |
| 288 | O 34 | −0.0006 −0.0002 −0.0200 | 5.26 | 26.393 | 10 |
| 289 | O 35 | −0.0200 −0.0000 −0.0000 | 10.65 | 55.086 | 10 |
| 290 | O 35 | −0.0003 −0.0200 −0.0000 | 2.47 | 12.204 | 10 |
| 291 | O 35 | −0.0006 −0.0002 −0.0200 | 1.89 | 9.893 | 10 |
| 292 | O 36 | −0.0200 −0.0000 −0.0000 | 1.71 | 8.410 | 10 |
| 293 | O 36 | −0.0003 −0.0200 −0.0000 | 4.26 | 20.507 | 10 |
| 294 | O 36 | −0.0006 −0.0002 −0.0200 | 7.54 | 38.590 | 10 |
| 295 | O 37 | −0.0200 −0.0000 −0.0000 | 5.58 | 28.499 | 10 |
| 296 | O 37 | −0.0003 −0.0200 −0.0000 | 2.85 | 14.155 | 10 |
| 297 | O 37 | −0.0006 −0.0002 −0.0200 | 6.31 | 31.180 | 10 |
| 298 | O 38 | −0.0200 −0.0000 −0.0000 | 3.03 | 15.923 | 10 |
| 299 | O 38 | −0.0003 −0.0200 −0.0000 | 8.92 | 43.901 | 10 |
| 300 | O 38 | −0.0006 −0.0002 −0.0200 | 2.02 | 11.073 | 10 |
| 301 | O 39 | −0.0200 −0.0000 −0.0000 | 6.92 | 34.495 | 10 |
| 302 | O 39 | −0.0003 −0.0200 −0.0000 | 2.62 | 12.998 | 10 |
| 303 | O 39 | −0.0006 −0.0002 −0.0200 | 6.05 | 30.027 | 10 |
| 304 | O 40 | −0.0200 −0.0000 −0.0000 | 2.60 | 13.539 | 10 |
| 305 | O 40 | −0.0003 −0.0200 −0.0000 | 7.43 | 37.563 | 10 |
| 306 | O 40 | −0.0006 −0.0002 −0.0200 | 2.91 | 15.323 | 10 |
| 307 | O 41 | −0.0200 −0.0000 −0.0000 | 1.12 | 5.699 | 10 |
| 308 | O 41 | −0.0003 −0.0200 −0.0000 | 9.73 | 49.188 | 10 |
| 309 | O 41 | −0.0006 −0.0002 −0.0200 | 3.32 | 17.150 | 10 |
| 310 | O 42 | −0.0200 −0.0000 −0.0000 | 5.76 | 28.378 | 10 |
| 311 | O 42 | −0.0003 −0.0200 −0.0000 | 4.85 | 24.222 | 10 |
| 312 | O 42 | −0.0006 −0.0002 −0.0200 | 2.34 | 11.608 | 10 |
| 313 | O 43 | −0.0200 −0.0000 −0.0000 | 1.36 | 6.955 | 10 |
| 314 | O 43 | −0.0003 −0.0200 −0.0000 | 6.87 | 32.889 | 10 |
| 315 | O 43 | −0.0006 −0.0002 −0.0200 | 4.52 | 21.803 | 10 |
| 316 | O 44 | −0.0200 −0.0000 −0.0000 | 2.53 | 12.780 | 10 |
| 317 | O 44 | −0.0003 −0.0200 −0.0000 | 7.85 | 38.108 | 10 |
| 318 | O 44 | −0.0006 −0.0002 −0.0200 | 3.65 | 18.337 | 10 |
| 319 | O 45 | −0.0200 −0.0000 −0.0000 | 2.27 | 12.105 | 10 |
| 320 | O 45 | −0.0003 −0.0200 −0.0000 | 8.03 | 40.816 | 10 |
| 321 | O 45 | −0.0006 −0.0002 −0.0200 | 3.05 | 15.499 | 10 |
| 322 | O 46 | −0.0200 −0.0000 −0.0000 | 3.72 | 18.477 | 10 |
| 323 | O 46 | −0.0003 −0.0200 −0.0000 | 3.76 | 19.047 | 10 |
| 324 | O 46 | −0.0006 −0.0002 −0.0200 | 5.65 | 28.522 | 10 |
| 325 | O 47 | −0.0200 −0.0000 −0.0000 | 6.22 | 31.538 | 10 |
| 326 | O 47 | −0.0003 −0.0200 −0.0000 | 2.34 | 11.650 | 10 |
| 327 | O 47 | −0.0006 −0.0002 −0.0200 | 5.16 | 26.226 | 10 |
| 328 | O 48 | −0.0200 −0.0000 −0.0000 | 5.51 | 27.486 | 10 |
| 329 | O 48 | −0.0003 −0.0200 −0.0000 | 2.82 | 14.292 | 10 |
| 330 | O 48 | −0.0006 −0.0002 −0.0200 | 4.32 | 21.695 | 10 |
| 331 | O 49 | −0.0200 −0.0000 −0.0000 | 3.98 | 19.216 | 10 |
| 332 | O 49 | −0.0003 −0.0200 −0.0000 | 1.97 | 9.820 | 10 |
| 333 | O 49 | −0.0006 −0.0002 −0.0200 | 10.08 | 50.700 | 10 |
| 334 | O 50 | −0.0200 −0.0000 −0.0000 | 2.39 | 12.401 | 10 |
| 335 | O 50 | −0.0003 −0.0200 −0.0000 | 7.28 | 38.098 | 10 |
| 336 | O 50 | −0.0006 −0.0002 −0.0200 | 4.00 | 20.156 | 10 |
| 337 | O 51 | −0.0200 −0.0000 −0.0000 | 3.73 | 18.836 | 10 |
| 338 | O 51 | −0.0003 −0.0200 −0.0000 | 3.01 | 15.709 | 10 |
| 339 | O 51 | −0.0006 −0.0002 −0.0200 | 8.08 | 39.733 | 10 |
| 340 | O 52 | −0.0200 −0.0000 −0.0000 | 3.23 | 17.144 | 10 |
| 341 | O 52 | −0.0003 −0.0200 −0.0000 | 2.15 | 10.747 | 10 |
| 342 | O 52 | −0.0006 −0.0002 −0.0200 | 8.68 | 43.716 | 10 |
| 343 | Na 53 | −0.0200 −0.0000 −0.0000 | 0.80 | 3.745 | 10 |
| 344 | Na 53 | −0.0003 −0.0200 −0.0000 | 0.68 | 2.819 | 10 |
| 345 | Na 53 | −0.0006 −0.0002 −0.0200 | 0.45 | 1.963 | 10 |
| 346 | Na 54 | −0.0200 −0.0000 −0.0000 | 0.62 | 2.777 | 10 |
| 347 | Na 54 | −0.0003 −0.0200 −0.0000 | 0.65 | 2.907 | 10 |
| 348 | Na 54 | −0.0006 −0.0002 −0.0200 | 1.04 | 5.312 | 10 |
| 349 | Na 55 | −0.0200 −0.0000 −0.0000 | 0.75 | 2.833 | 10 |
| 350 | Na 55 | −0.0003 −0.0200 −0.0000 | 0.45 | 1.785 | 10 |
| 351 | Na 55 | −0.0006 −0.0002 −0.0200 | 0.42 | 2.838 | 10 |
| 352 | Na 56 | −0.0200 −0.0000 −0.0000 | 0.49 | 2.601 | 10 |
| 353 | Na 56 | −0.0003 −0.0200 −0.0000 | 0.77 | 3.662 | 10 |
| 354 | Na 56 | −0.0006 −0.0002 −0.0200 | 0.68 | 3.149 | 10 |
| 355 | Na 57 | −0.0200 −0.0000 −0.0000 | 0.67 | 3.020 | 10 |
| 356 | Na 57 | −0.0003 −0.0200 −0.0000 | 0.49 | 2.318 | 10 |
| 357 | Na 57 | −0.0006 −0.0002 −0.0200 | 0.76 | 3.499 | 10 |
| 358 | Na 58 | −0.0200 −0.0000 −0.0000 | 0.75 | 3.463 | 10 |
| 359 | Na 58 | −0.0003 −0.0200 −0.0000 | 0.60 | 3.438 | 10 |
| 360 | Na 58 | −0.0006 −0.0002 −0.0200 | 0.98 | 4.900 | 10 |
| 361 | Hg 59 | −0.0200 −0.0000 −0.0000 | 2.23 | 11.000 | 10 |
| 362 | Hg 59 | −0.0003 −0.0200 −0.0000 | 0.75 | 3.609 | 10 |
| 363 | Hg 59 | −0.0006 −0.0002 −0.0200 | 2.03 | 9.925 | 10 |
| 364 | Hg 60 | −0.0200 −0.0000 −0.0000 | 0.77 | 3.769 | 10 |
| 365 | Hg 60 | −0.0003 −0.0200 −0.0000 | 3.54 | 17.461 | 10 |
| 366 | Hg 60 | −0.0006 −0.0002 −0.0200 | 1.31 | 6.471 | 10 |
| 367 | Hg 61 | −0.0200 −0.0000 −0.0000 | 1.28 | 6.185 | 10 |
| 368 | Hg 61 | −0.0003 −0.0200 −0.0000 | 0.85 | 4.008 | 10 |
| 369 | Hg 61 | −0.0006 −0.0002 −0.0200 | 2.34 | 11.712 | 10 |
| 370 | Hg 62 | −0.0200 −0.0000 −0.0000 | 0.76 | 3.658 | 10 |
| 371 | Hg 62 | −0.0003 −0.0200 −0.0000 | 2.85 | 14.275 | 10 |
| 372 | Hg 62 | −0.0006 −0.0002 −0.0200 | 2.69 | 13.823 | 10 |

## The run that the report quotes

```
DAV:   4    -0.593231157731E+03    0.10277E-02   -0.31368E-02  6384   0.906E-01    0.442E-01
DAV:   5    -0.593228663318E+03    0.24944E-02   -0.50880E-03  5944   0.392E-01    0.101E-01
DAV:   6    -0.593228641151E+03    0.22167E-04   -0.16325E-03  6424   0.165E-01    0.433E-02
DAV:   7    -0.593228606206E+03    0.34945E-04   -0.10704E-04  6144   0.460E-02    0.270E-02
DAV:   8    -0.593228556872E+03    0.49334E-04   -0.18725E-05  5800   0.301E-02    0.695E-03
DAV:   9    -0.593228544751E+03    0.12121E-04   -0.55722E-06  3712   0.136E-02    0.455E-03
DAV:  10    -0.593228545548E+03   -0.79663E-06   -0.24748E-06  3000   0.827E-03
   1 F= -.59322855E+03 E0= -.59322855E+03  d E =-.237354E-39
```

```
  FREE ENERGIE OF THE ION-ELECTRON SYSTEM (eV)
  ---------------------------------------------------
  free  energy   TOTEN  =      -593.22854555 eV

  energy  without entropy=     -593.22854555  energy(sigma->0) =     -593.22854555
 POSITION                                       TOTAL-FORCE (eV/Angst)
 -----------------------------------------------------------------------------------
      2.26565      5.86176      4.91202         0.011585      0.007629      0.010457
      4.23535      2.70454     10.31776         0.000995     -0.004120      0.000358
      6.93970      7.13130      7.17159        -0.000793      0.015077     -0.022922
      1.40912      5.54670     11.01330         0.007185     -0.002092      0.022151
      6.72872      0.12297      2.53469         0.003943     -0.000618      0.002747
      2.92636      1.28218      2.62591        -0.005087     -0.002318      0.006219
      4.88621      5.87023      3.87848         0.001205      0.007518      0.007219
      5.24790      3.07471      6.48303         0.000496      0.001546      0.002787
      1.04788      2.25887      6.65078        -0.003798      0.001908     -0.003902
      3.23209      6.63081      7.35549        -0.049988      0.111940     -1.708958
      7.44732      1.89645      9.75163        -0.002014      0.002916     -0.000945
      3.94025      7.61345     11.44466         0.003171     -0.011329      0.018237
      5.70625      4.33275     11.28211        -0.000895     -0.007405      0.004905
      0.47109      3.39036      2.16915         0.004816      0.002674      0.003718
      5.41035      4.10573      7.17457         0.006328     -0.003676     -0.000928
      0.86973      2.03266      5.39320        -0.000927     -0.000597      0.003736
      8.07094      2.99217      9.91930         0.000510     -0.005201      0.002787
      3.44141      7.49858      6.48259        -0.062725     -0.275793      0.510044
      2.75526      7.92486     11.23834        -0.001274      0.000992     -0.005201
      6.00145      4.75639      0.56652         0.008172      0.011428      0.012374
      5.82187      5.81934      4.68814         0.014506     -0.004184      0.012170
      0.08545      2.60150      1.22953        -0.000790     -0.005390     -0.000285
      0.72144      5.80607     10.01427         0.000240      0.009963     -0.018221
      7.86517      6.31937      6.91665        -0.002692      0.002678      0.012692
      1.85477      0.60935      2.60916        -0.001480      0.002802     -0.004135
      6.76326      0.91479      3.53791         0.001266      0.014753      0.002713
      7.44593      7.16988      2.59077        -0.000692     -0.007207     -0.003826
      3.43657      1.63493      1.53706         0.002159      0.001256     -0.006006
      6.14283      6.90482      8.09493        -0.009615     -0.000074      0.010417
      2.46022      4.87212     10.93580         0.006332      0.003145     -0.002462
      3.33672      6.82149      8.54296         0.071751      0.125537      0.910823
      1.33804      1.36293      7.42426        -0.000057     -0.000276      0.008620
      4.87179      8.04914     10.75899        -0.000332     -0.000044     -0.014709
      6.50248      1.86805      8.95277        -0.001100     -0.002278     -0.000647
      1.67409      3.68255      2.26514        -0.004368      0.000260     -0.003774
      5.48435      4.93134     10.20280        -0.003191      0.013803     -0.020335
      6.02093      2.80267      5.55292        -0.004233      0.003104      0.000530
      4.35468      6.99079      3.62401        -0.007773      0.009956     -0.013550
      7.49776      3.82807      2.94767         0.000290     -0.001482      0.000849
      4.42691      4.84172      3.32371        -0.008414     -0.015253     -0.009256
      0.91160      3.45861      7.00229        -0.002242     -0.000105     -0.004325
      4.27963      2.29748      6.73757         0.004300      0.003149      0.001422
      2.87847      5.45064      6.91130         0.041679      0.068761      0.311323
      7.81906      0.89022     10.38980         0.001324      0.002266     -0.000839
      5.29456      3.15000     11.44989        -0.007179     -0.012474     -0.005240
      3.90534      6.68567      0.75798        -0.000141      0.002247     -0.007757
      1.51483      6.06298      4.32833        -0.008910     -0.004871     -0.010704
      3.43970      2.41703      9.77649        -0.002709      0.000683      0.007597
      3.46145      1.60945      3.69200         0.002015      0.000410      0.000564
      6.82834      8.18063      6.48266        -0.000795     -0.019247      0.011325
      6.08301      0.46191      1.53276        -0.004347     -0.005392     -0.002552
      0.70063      5.85799      0.50267        -0.007341     -0.005681     -0.001624
      6.88527      7.08412     11.48151         0.000085      0.002558      0.002142
      4.95735      0.59456      5.07775        -0.006837     -0.008515      0.008372
      5.46327      2.80482      2.18765         0.001934      0.003118     -0.005573
      4.53301      0.68696      8.56115         0.011558      0.021335     -0.012450
      7.69306      4.53726      5.13003        -0.001599      0.000408      0.000753
      7.16509      4.67245      8.57097         0.001219     -0.004591     -0.005372
      2.00445      2.17698     11.41473         0.001772      0.004877      0.007590
      0.91544      8.03320      4.87442         0.015550     -0.003484      0.010482
      2.31262      6.12572      2.25645         0.002304      0.002322      0.017382
      3.09453      4.05488      8.53532        -0.014354     -0.049323     -0.049003
 -----------------------------------------------------------------------------------
    total drift:                                0.000461      0.018155     -0.034505
```

## Frequencies at the wave vectors that the supercell holds, in THz

Further known sources of error: the phonons' missing dipole–dipole term.
